# Thermodynamic integration for Li: Li20Zr2Ti

Its self-consistent runs, the preliminary ones and those for corrections included. Energies and band edges depend on the cutoff and k-points, and different programs and functionals share no zero
| Program | Functional | Cutoff (eV) | Cell | Å³/atom | k-points | Energy (eV) | Pressure (GPa) | Largest force (eV/Å) |
| --- | --- | --- | --- | --- | --- | --- | --- | --- |
| VASP | r2scan+rvv10 | 600 | Li3 | 20.829 | 88 | −12.19552 | −0.159 | 0.0008 |
| VASP | r2scan+rvv10 | 600 | Li39 | 23.157 | 14 | −152.39880 | −0.296 | 1.2138 |
| VASP | r2scan+rvv10 | 600 | Li27 | 20.892 | 23 | −109.19634 | 0.017 | 0.3421 |
| VASP | r2scan+rvv10 | 600 | Li27 | 22.896 | 23 | −104.99499 | −0.027 | 0.9352 |
| VASP | r2scan+rvv10 | 600 | Li42 | 21.800 | 14 | −166.78958 | 0.065 | 0.9585 |
| VASP | r2scan+rvv10 | 600 | Li39 | 24.123 | 14 | −151.25242 | −0.230 | 0.8876 |
| VASP | r2scan+rvv10 | 600 | Li27 | 21.335 | 23 | −107.59766 | 0.170 | 0.8108 |
| VASP | r2scan+rvv10 | 600 | Li27 | 21.148 | 23 | −109.34302 | −0.179 | 0.3776 |
| VASP | r2scan+rvv10 | 600 | Li42 | 21.738 | 14 | −168.97049 | −0.282 | 0.6841 |
| VASP | r2scan+rvv10 | 600 | Li39 | 24.808 | 14 | −153.08699 | −0.867 | 0.8013 |
| VASP | r2scan+rvv10 | 600 | Li27 | 23.104 | 23 | −108.26654 | −0.917 | 0.5231 |
| VASP | r2scan+rvv10 | 600 | Li27 | 22.720 | 23 | −106.42310 | −0.143 | 0.8614 |
| VASP | r2scan+rvv10 | 600 | Li42 | 22.023 | 14 | −168.43495 | −0.354 | 0.6986 |
| VASP | r2scan+rvv10 | 600 | Li39 | 25.700 | 14 | −151.66956 | −0.880 | 0.9332 |
| VASP | r2scan+rvv10 | 600 | Li27 | 24.691 | 23 | −104.88709 | −0.611 | 1.0734 |
